# Searches of neighbouring compositions: MnSn4HN3

DFT here is VASP in r²SCAN+rVV10. “The potential” is a learned interatomic potential.

MnH4N2, as DFT relaxed it:
Aea2; a 9.658, b 5.095, c 5.003, α 90.0, β 90.0, γ 90.0
Mn 4a 0.500 0.000 0.298
H 8b 0.792 0.709 0.584
H 8b 0.353 0.084 0.873
N 8b 0.617 0.281 0.513
Mn has 4 N at 2.12–2.14 Å; H–N contacts of 1.02 Å.

The relaxation of MnH4N2 on the coarser k-mesh, printed by the script:
step   energy/eV  volume/Å³  force/(eV/Å)  pressure/GPa  cycles
   1  -100.45453    128.687         0.156        -0.806      19
   2  -100.46413     126.13        0.1677        -0.357      11
   3  -100.47673    123.845        0.0703        -0.271      11
   4  -100.47981    122.793        0.1141        -0.314      12
   5  -100.48043    123.072        0.0315        -0.062      11
   6  -100.48122    123.454        0.0347         -0.24      10
   7  -100.48146    123.113        0.0122        -0.176      11

VASP's OSZICAR for MnH4N2, on the final 7×7×3 k-mesh:
       N       E                     dE             d eps       ncg     rms          rms(c)
DAV:   1     0.602772662559E+03    0.60277E+03   -0.34528E+04 10864   0.171E+03
DAV:   2    -0.765771710412E+02   -0.67935E+03   -0.63235E+03 11144   0.813E+02
DAV:   3    -0.132684080047E+03   -0.56107E+02   -0.54428E+02 12080   0.231E+02
DAV:   4    -0.134245205881E+03   -0.15611E+01   -0.15293E+01 11592   0.354E+01
DAV:   5    -0.134298264593E+03   -0.53059E-01   -0.52678E-01 11352   0.690E+00
DAV:   6    -0.134301384419E+03   -0.31198E-02   -0.31092E-02 11504   0.160E+00    0.339E+01
DAV:   7    -0.101615178002E+03    0.32686E+02   -0.30909E+01 10472   0.117E+02    0.127E+01
DAV:   8    -0.101066378051E+03    0.54880E+00   -0.41909E+00 11712   0.194E+01    0.820E+00
DAV:   9    -0.100520477099E+03    0.54590E+00   -0.21472E+00 11448   0.134E+01    0.447E+00
DAV:  10    -0.100494095885E+03    0.26381E-01   -0.74949E-01 10504   0.141E+01    0.179E+00
DAV:  11    -0.100475327301E+03    0.18769E-01   -0.56507E-02 11408   0.351E+00    0.906E-01
DAV:  12    -0.100482399938E+03   -0.70726E-02   -0.37731E-02 10656   0.383E+00    0.263E-01
DAV:  13    -0.100482538111E+03   -0.13817E-03   -0.29375E-03 11136   0.971E-01    0.129E-01
DAV:  14    -0.100482954826E+03   -0.41672E-03   -0.11894E-03 11816   0.744E-01    0.649E-02
DAV:  15    -0.100483113632E+03   -0.15881E-03   -0.31625E-04  9536   0.204E-01    0.336E-02
DAV:  16    -0.100483171142E+03   -0.57510E-04   -0.87903E-05 10592   0.191E-01    0.191E-02
DAV:  17    -0.100483175102E+03   -0.39606E-05   -0.17396E-05  7880   0.579E-02
   1 F= -.10048318E+03 E0= -.10048318E+03  d E =-.506895E-53  mag=    10.0000

MnSnN2, as DFT relaxed it:
Pna21; a 5.922, b 6.901, c 5.554, α 90.0, β 90.0, γ 90.0
Mn 4a 0.417 0.124 0.496
Sn 4a 0.417 0.625 0.495
N 4a 0.077 0.121 0.620
N 4a 0.086 0.629 0.615
Mn has 4 N at 2.11–2.13 Å; Sn has 4 N at 2.07–2.08 Å.

The relaxation of MnSnN2 on the coarser k-mesh, printed by the script:
step   energy/eV  volume/Å³  force/(eV/Å)  pressure/GPa  cycles
   1  -236.29908    226.739         0.331         0.629      23
   2  -236.33082    227.231        0.0121        -0.181      13
   3  -236.33131    226.987        0.0064        -0.005      14

VASP's OSZICAR for MnSnN2, on the final 6×6×5 k-mesh:
       N       E                     dE             d eps       ncg     rms          rms(c)
DAV:   1     0.458534716326E+04    0.45853E+04   -0.46212E+04 33987   0.992E+03
DAV:   2     0.158620928976E+04   -0.29991E+04   -0.26836E+04 31404   0.257E+03
DAV:   3     0.241098133203E+03   -0.13451E+04   -0.12688E+04 34609   0.106E+03
DAV:   4    -0.166855679868E+03   -0.40795E+03   -0.37977E+03 37136   0.685E+02
DAV:   5    -0.276607636668E+03   -0.10975E+03   -0.10395E+03 38537   0.498E+02
DAV:   6    -0.304850281754E+03   -0.28243E+02   -0.26892E+02 39520   0.259E+02    0.643E+01
DAV:   7    -0.228549293434E+03    0.76301E+02   -0.10634E+02 33438   0.242E+02    0.255E+01
DAV:   8    -0.235157084840E+03   -0.66078E+01   -0.81964E+01 39552   0.877E+01    0.213E+01
DAV:   9    -0.235209436686E+03   -0.52352E-01   -0.11040E+01 33888   0.839E+01    0.135E+01
DAV:  10    -0.236486710348E+03   -0.12773E+01   -0.15085E+01 38754   0.397E+01    0.871E+00
DAV:  11    -0.236389941283E+03    0.96769E-01   -0.25591E+00 36200   0.323E+01    0.642E+00
DAV:  12    -0.236465736346E+03   -0.75795E-01   -0.89917E-01 39490   0.107E+01    0.426E+00
DAV:  13    -0.236311853813E+03    0.15388E+00   -0.79370E-01 36648   0.134E+01    0.242E+00
DAV:  14    -0.236335832710E+03   -0.23979E-01   -0.21123E-01 39297   0.519E+00    0.682E-01
DAV:  15    -0.236329144217E+03    0.66885E-02   -0.28400E-02 34385   0.424E+00    0.645E-01
DAV:  16    -0.236331961231E+03   -0.28170E-02   -0.21685E-02 38715   0.167E+00    0.381E-01
DAV:  17    -0.236331194512E+03    0.76672E-03   -0.42190E-03 38857   0.123E+00    0.324E-01
DAV:  18    -0.236331309299E+03   -0.11479E-03   -0.17537E-03 36145   0.648E-01    0.523E-02
DAV:  19    -0.236331373424E+03   -0.64126E-04   -0.81175E-04 31257   0.268E-01    0.301E-02
DAV:  20    -0.236331376792E+03   -0.33676E-05   -0.12860E-04 25010   0.149E-01    0.218E-02
DAV:  21    -0.236331385981E+03   -0.91896E-05   -0.89080E-05 26673   0.100E-01    0.280E-02
DAV:  22    -0.236331373352E+03    0.12629E-04   -0.19736E-05 20610   0.104E-01    0.120E-02
DAV:  23    -0.236331374011E+03   -0.65847E-06   -0.17364E-05 19873   0.472E-02
   1 F= -.23633137E+03 E0= -.23633055E+03  d E =-.164449E-02  mag=    19.9846

MnHN, as DFT relaxed it:
Pnma; a 7.095, b 3.737, c 4.665, α 90.0, β 90.0, γ 90.0
Mn 4c 0.841 0.750 0.961
H 4c 0.985 0.250 0.597
N 4c 0.887 0.250 0.761
Mn has 4 N at 2.11–2.33 Å; H–N contacts of 1.03 Å.

The relaxation of MnHN on the coarser k-mesh, printed by the script:
step   energy/eV  volume/Å³  force/(eV/Å)  pressure/GPa  cycles
   1  -116.74494    121.399        0.4086         2.388      19
   2  -116.74733    123.842        0.4376         1.015      26
   3  -116.76946     125.21        0.2556        -1.456      14
   4  -116.80809    123.985        0.1077        -0.019      11
   5  -116.81037    123.647        0.0365         0.069      11
   6  -116.81055    123.697        0.0062        -0.026      11

VASP's OSZICAR for MnHN, on the final 9×7×5 k-mesh:
       N       E                     dE             d eps       ncg     rms          rms(c)
DAV:   1     0.196235428947E+04    0.19624E+04   -0.44300E+04 21208   0.235E+03
DAV:   2     0.147062982813E+03   -0.18153E+04   -0.17306E+04 21384   0.106E+03
DAV:   3    -0.130057017732E+03   -0.27712E+03   -0.24796E+03 28840   0.517E+02
DAV:   4    -0.161162384281E+03   -0.31105E+02   -0.28211E+02 29904   0.199E+02
DAV:   5    -0.164276598930E+03   -0.31142E+01   -0.28948E+01 29712   0.567E+01
DAV:   6    -0.164658169581E+03   -0.38157E+00   -0.36581E+00 29928   0.191E+01    0.404E+01
DAV:   7    -0.116972689089E+03    0.47685E+02   -0.55967E+01 24744   0.147E+02    0.127E+01
DAV:   8    -0.116769395344E+03    0.20329E+00   -0.10193E+01 28800   0.357E+01    0.768E+00
DAV:   9    -0.116766084738E+03    0.33106E-02   -0.19561E+00 29696   0.141E+01    0.473E+00
DAV:  10    -0.116825375576E+03   -0.59291E-01   -0.14895E+00 24784   0.237E+01    0.206E+00
DAV:  11    -0.116823878585E+03    0.14970E-02   -0.93698E-02 28928   0.511E+00    0.124E+00
DAV:  12    -0.116810651379E+03    0.13227E-01   -0.98736E-02 27000   0.529E+00    0.440E-01
DAV:  13    -0.116813200529E+03   -0.25492E-02   -0.67740E-03 27352   0.165E+00    0.219E-01
DAV:  14    -0.116813374601E+03   -0.17407E-03   -0.15412E-03 27560   0.597E-01    0.878E-02
DAV:  15    -0.116813478482E+03   -0.10388E-03   -0.66229E-04 28600   0.338E-01    0.482E-02
DAV:  16    -0.116813545404E+03   -0.66921E-04   -0.20481E-04 26528   0.163E-01    0.210E-02
DAV:  17    -0.116813551198E+03   -0.57945E-05   -0.13660E-05 17920   0.630E-02    0.102E-02
DAV:  18    -0.116813552224E+03   -0.10263E-05   -0.53973E-06 12728   0.446E-02
   1 F= -.11681355E+03 E0= -.11681271E+03  d E =-.167803E-02  mag=    19.9893

SnHN, as DFT relaxed it:
Pca21; a 5.571, b 5.726, c 5.457, α 90.0, β 90.0, γ 90.0
Sn 4a 0.034 0.722 0.549
H 4a 0.498 0.255 0.016
N 4a 0.397 0.620 0.433
Sn has 3 N at 2.20–2.21 Å; H–N contacts of 1.03 Å.

The relaxation of SnHN on the coarser k-mesh, printed by the script:
step   energy/eV  volume/Å³  force/(eV/Å)  pressure/GPa  cycles
   1  -148.49477    170.258        0.1609         1.134      16
   2  -148.50173    173.685        0.1507         0.424      14
   3   -148.5073    173.973        0.0331        -0.169      11
   4  -148.50778    174.086        0.0049        -0.101      12

VASP's OSZICAR for SnHN, on the final 4×4×4 k-mesh:
       N       E                     dE             d eps       ncg     rms          rms(c)
DAV:   1     0.104722674369E+04    0.10472E+04   -0.26100E+04  5500   0.924E+03
DAV:   2     0.293533117336E+03   -0.75369E+03   -0.66546E+03  5696   0.192E+03
DAV:   3    -0.841617223028E+02   -0.37769E+03   -0.35608E+03  6268   0.540E+02
DAV:   4    -0.159595233696E+03   -0.75434E+02   -0.73320E+02  6236   0.318E+02
DAV:   5    -0.172993022067E+03   -0.13398E+02   -0.13272E+02  6420   0.156E+02
DAV:   6    -0.173894290400E+03   -0.90127E+00   -0.89640E+00  5824   0.519E+01    0.211E+01
DAV:   7    -0.153770823206E+03    0.20123E+02   -0.34666E+00  5760   0.817E+01    0.185E+01
DAV:   8    -0.147817033414E+03    0.59538E+01   -0.14834E+01  6480   0.109E+02    0.752E+00
DAV:   9    -0.148576432384E+03   -0.75940E+00   -0.51158E+00  5416   0.119E+01    0.997E+00
DAV:  10    -0.148659359468E+03   -0.82927E-01   -0.27221E-01  5944   0.893E+00    0.111E+01
DAV:  11    -0.148498159776E+03    0.16120E+00   -0.90956E-01  6296   0.176E+01    0.425E+00
DAV:  12    -0.148539396946E+03   -0.41237E-01   -0.20317E-01  5536   0.457E+00    0.261E+00
DAV:  13    -0.148537582373E+03    0.18146E-02   -0.17902E-02  5944   0.251E+00    0.258E+00
DAV:  14    -0.148529578647E+03    0.80037E-02   -0.66334E-02  6432   0.493E+00    0.481E-01
DAV:  15    -0.148529688729E+03   -0.11008E-03   -0.11645E-02  5312   0.965E-01    0.402E-01
DAV:  16    -0.148528972690E+03    0.71604E-03   -0.94323E-04  6064   0.764E-01    0.308E-01
DAV:  17    -0.148528319416E+03    0.65327E-03   -0.41093E-03  5880   0.160E+00    0.830E-02
DAV:  18    -0.148528408637E+03   -0.89222E-04   -0.74693E-04  6216   0.256E-01    0.759E-02
DAV:  19    -0.148528484838E+03   -0.76201E-04   -0.29591E-04  5240   0.240E-01    0.727E-02
DAV:  20    -0.148528347350E+03    0.13749E-03   -0.17721E-04  5800   0.371E-01    0.586E-02
DAV:  21    -0.148528338283E+03    0.90661E-05   -0.27915E-05  4232   0.546E-02    0.531E-02
DAV:  22    -0.148528334311E+03    0.39725E-05   -0.24778E-06  2592   0.470E-02    0.509E-02
DAV:  23    -0.148528284572E+03    0.49739E-04   -0.38178E-05  3872   0.930E-02    0.162E-02
DAV:  24    -0.148528272111E+03    0.12461E-04   -0.20244E-05  3584   0.619E-02    0.910E-03
DAV:  25    -0.148528271256E+03    0.85412E-06   -0.64684E-06  2672   0.531E-02
   1 F= -.14852827E+03 E0= -.14852827E+03  d E =-.360220E-15

Mn3N2, as DFT relaxed it:
I4/mmm; a 2.911, b 2.911, c 12.034, α 90.0, β 90.0, γ 90.0
Mn 4e 0.000 0.000 0.663
Mn 2a 0.000 0.000 0.000
N 4e 0.000 0.000 0.839
Mn has 2 or 5 N at 1.94–2.11 Å.

The relaxation of Mn3N2 on the coarser k-mesh, printed by the script:
step  energy/eV  volume/Å³  force/(eV/Å)  pressure/GPa  cycles
   1  -68.55242     52.493        0.4345        -2.155      20
   2  -68.59399     51.429        0.2168         0.432      14
   3  -68.60063     51.377        0.1036          0.15      12
   4  -68.60177     51.356        0.0173         0.408      13
   5  -68.60225     51.363        0.0118          0.44      12
   6  -68.59508     51.363        0.0436        -0.648      20
   7  -68.59676     51.152        0.0458        -0.186      13
   8  -68.59721     51.006        0.0252          0.01      14
   9  -68.59723     50.991        0.0133         0.059      14

VASP's OSZICAR for Mn3N2, on the final 12×12×6 k-mesh:
       N       E                     dE             d eps       ncg     rms          rms(c)
DAV:   1     0.104974082754E+04    0.10497E+04   -0.32502E+04 34316   0.289E+03
DAV:   2     0.121387870313E+02   -0.10376E+04   -0.98422E+03 33560   0.112E+03
DAV:   3    -0.909098613426E+02   -0.10305E+03   -0.91681E+02 43100   0.452E+02
DAV:   4    -0.979871335598E+02   -0.70773E+01   -0.63214E+01 44672   0.116E+02
DAV:   5    -0.983626307252E+02   -0.37550E+00   -0.36369E+00 44136   0.193E+01
DAV:   6    -0.983833116086E+02   -0.20681E-01   -0.20477E-01 43944   0.518E+00    0.344E+01
DAV:   7    -0.685160064950E+02    0.29867E+02   -0.28065E+01 34200   0.156E+02    0.971E+00
DAV:   8    -0.684002364758E+02    0.11577E+00   -0.84211E+00 42976   0.535E+01    0.484E+00
DAV:   9    -0.685539519187E+02   -0.15372E+00   -0.31213E-01 42456   0.123E+01    0.366E+00
DAV:  10    -0.685761111192E+02   -0.22159E-01   -0.22829E-01 37008   0.110E+01    0.148E+00
DAV:  11    -0.685804105599E+02   -0.42994E-02   -0.72506E-02 43488   0.727E+00    0.805E-01
DAV:  12    -0.685986922453E+02   -0.18282E-01   -0.12873E-02 38984   0.368E+00    0.325E-01
DAV:  13    -0.686011979775E+02   -0.25057E-02   -0.26565E-03 42886   0.976E-01    0.185E-01
DAV:  14    -0.686022927459E+02   -0.10948E-02   -0.11453E-03 39416   0.823E-01    0.675E-02
DAV:  15    -0.686024518323E+02   -0.15909E-03   -0.19642E-04 42056   0.219E-01    0.455E-02
DAV:  16    -0.686025879389E+02   -0.13611E-03   -0.66543E-05 40400   0.199E-01    0.162E-02
DAV:  17    -0.686026016033E+02   -0.13664E-04   -0.64741E-06 27864   0.564E-02    0.798E-03
DAV:  18    -0.686026041683E+02   -0.25651E-05   -0.49190E-06 25416   0.503E-02    0.458E-03
DAV:  19    -0.686026080592E+02   -0.38909E-05   -0.13283E-06 18848   0.385E-02    0.211E-03
DAV:  20    -0.686026076875E+02    0.37174E-06   -0.57119E-07 16992   0.222E-02
   1 F= -.68602608E+02 E0= -.68597228E+02  d E =-.107587E-01  mag=    10.2347

N, as DFT relaxed it:
P42/mnm; a 3.963, b 3.963, c 5.140, α 90.0, β 90.0, γ 90.0
N 4f 0.902 0.902 0.000
N–N contacts of 1.10 Å.

The relaxation of N on the coarser k-mesh, printed by the script:
step  energy/eV  volume/Å³  force/(eV/Å)  pressure/GPa  cycles
   1  -36.09055     89.163        0.7985          0.74       8
   2   -36.0929     87.388        0.8177         0.817       9
   3  -36.09998     82.655        0.3877         0.419       8
   4  -36.10111     82.069        0.0048        -0.115       8
   5  -36.10132     81.142        0.0217        -0.126       8
   6  -36.10168     80.093        0.0029        -0.033       7
   7  -36.10164     80.718        0.0047        -0.097       9

VASP's OSZICAR for N, on the final 8×8×7 k-mesh:
       N       E                     dE             d eps       ncg     rms          rms(c)
DAV:   1    -0.361053631747E+02   -0.36105E+02   -0.62533E-01  2880   0.129E+01    0.654E-01
DAV:   2    -0.361016075622E+02    0.37556E-02   -0.13183E-02  3856   0.107E+00    0.344E-01
DAV:   3    -0.361016013396E+02    0.62225E-05   -0.34395E-03  4232   0.624E-01    0.723E-02
DAV:   4    -0.361016442937E+02   -0.42954E-04   -0.12937E-04  4576   0.113E-01    0.242E-02
DAV:   5    -0.361016557578E+02   -0.11464E-04   -0.96922E-06  3792   0.270E-02    0.373E-03
DAV:   6    -0.361016569799E+02   -0.12221E-05   -0.75123E-07  3240   0.107E-02    0.120E-03
DAV:   7    -0.361016577016E+02   -0.72174E-06   -0.36364E-07  3216   0.700E-03
   1 F= -.36101658E+02 E0= -.36101658E+02  d E =-.258991E-11

The lowest states of the two searches for MnSnN2, in the potential:
group  atoms  Å³/atom  meV/atom
Pna21     16    14.17       0.0
Pna21     16    14.17       0.0
Pmc21      8    14.13       5.7
Pmc21      8    14.13       5.7
I-42d      8    14.13       9.3
I-42d      8    14.13       9.3
I-4       24    14.11      13.0
P1        32    14.15      13.4
Pc        32    14.17      16.6
I-42d     24    14.09      16.7
P1        32    14.18      18.0
P-4m2      4    14.08      19.1

The lowest of them:
Pna21; a 5.911, b 6.926, c 5.539, α 90.0, β 90.0, γ 90.0
Mn 4a 0.418 0.124 0.497
Sn 4a 0.418 0.626 0.495
N 4a 0.076 0.119 0.622
N 4a 0.088 0.631 0.612
Mn has 4 N at 2.12–2.14 Å; Sn has 4 N at 2.06–2.07 Å.

The lowest states of the two searches for MnSn2N2, in the potential:
group  atoms  Å³/atom  meV/atom
P1        40    19.76       0.0
C2        40    19.75       0.5
P1        40    19.76       0.9
P1        20    19.74       1.0
P1        40    20.54       7.8
P1        40    20.51       8.9
Immm       5    16.18      37.0
Cm        10    15.42      44.7
Cm        10    15.46      44.9
Cmmm       5    16.54      48.4
P1        30    17.46      50.3
P1        30    17.36      51.3

The lowest of them:
P1; a 5.738, b 6.616, c 20.817, α 89.8, β 89.9, γ 90.0
Mn 0.352 0.741 0.895
Mn 0.186 0.992 0.796
Mn 0.852 0.992 0.895
Mn 0.686 0.742 0.796
Mn 0.352 0.241 0.894
Mn 0.186 0.492 0.796
Mn 0.852 0.491 0.895
Mn 0.686 0.242 0.796
Sn 0.021 0.760 0.513
Sn 0.518 0.989 0.040
Sn 0.021 0.744 0.650
Sn 0.017 0.754 0.177
Sn 0.520 0.980 0.513
Sn 0.018 0.741 0.040
Sn 0.521 0.993 0.650
Sn 0.517 0.974 0.177
Sn 0.022 0.260 0.513
Sn 0.518 0.489 0.040
Sn 0.021 0.244 0.650
Sn 0.018 0.254 0.177
Sn 0.522 0.479 0.513
Sn 0.018 0.241 0.040
Sn 0.521 0.493 0.650
Sn 0.519 0.474 0.177
N 0.351 0.739 0.994
N 0.187 0.994 0.696
N 0.019 0.742 0.845
N 0.135 0.481 0.346
N 0.852 0.991 0.994
N 0.687 0.742 0.696
N 0.519 0.992 0.845
N 0.313 0.542 0.345
N 0.352 0.239 0.994
N 0.187 0.494 0.696
N 0.019 0.242 0.845
N 0.723 0.050 0.346
N 0.852 0.491 0.994
N 0.687 0.242 0.696
N 0.519 0.491 0.845
N 0.896 0.978 0.345
Mn has 4 N at 2.08–2.17 Å; Sn has 0 or 3 N at 2.13 Å; N–N contacts of 1.10 Å.

The lowest states of the two searches for Mn2SnN2, in the potential:
group  atoms  Å³/atom  meV/atom
P21/m     60    14.09       0.0
Pm        60    13.93       0.1
Pm        60    13.91       2.5
P21/m     60    13.93       2.5
Pm        60    13.85       2.7
Pm        60    13.96       3.0
P21/m     60    13.79       3.0
P21/m     60    13.79       3.0
Pm        60    13.82       3.2
Pm        60    13.88       3.2
C2/m      15    13.63       3.3
Pm        60    14.05       3.5

The lowest of them:
Pm; a 13.219, b 3.991, c 16.377, α 90.0, β 101.8, γ 90.0
Mn 1b 0.634 0.500 0.795
Mn 1a 0.067 0.000 0.548
Mn 1a 0.518 0.000 0.855
Mn 1b 0.173 0.500 0.476
Mn 1b 0.435 0.500 0.945
Mn 1a 0.958 0.000 0.739
Mn 1a 0.331 0.000 0.017
Mn 1b 0.064 0.500 0.668
Mn 1b 0.234 0.500 0.099
Mn 1a 0.177 0.000 0.357
Mn 1a 0.700 0.000 0.696
Mn 1b 0.883 0.500 0.836
Mn 1b 0.044 0.500 0.259
Mn 1a 0.567 0.000 0.054
Mn 1a 0.939 0.000 0.331
Mn 1b 0.672 0.500 0.981
Mn 1b 0.935 0.500 0.450
Mn 1a 0.369 0.000 0.203
Mn 1a 0.829 0.000 0.522
Mn 1b 0.485 0.500 0.143
Mn 1b 0.826 0.500 0.642
Mn 1a 0.769 0.000 0.900
Mn 1a 0.119 0.000 0.162
Mn 1b 0.303 0.500 0.302
Sn 1a 0.345 0.000 0.553
Sn 1b 0.375 0.500 0.690
Sn 1a 0.237 0.000 0.761
Sn 1b 0.178 0.500 0.884
Sn 1a 0.044 0.000 0.948
Sn 1b 0.554 0.500 0.590
Sn 1a 0.825 0.000 0.115
Sn 1b 0.766 0.500 0.237
Sn 1a 0.628 0.000 0.308
Sn 1b 0.657 0.500 0.446
Sn 1a 0.448 0.000 0.409
Sn 1b 0.959 0.500 0.051
N 1b 0.068 0.500 0.547
N 1b 0.538 0.500 0.873
N 1a 0.185 0.000 0.482
N 1a 0.635 0.000 0.795
N 1b 0.955 0.500 0.739
N 1a 0.433 0.000 0.942
N 1a 0.080 0.000 0.677
N 1b 0.305 0.500 0.994
N 1b 0.183 0.500 0.358
N 1a 0.234 0.000 0.099
N 1a 0.901 0.000 0.848
N 1b 0.693 0.500 0.692
N 1b 0.569 0.500 0.056
N 1a 0.048 0.000 0.260
N 1a 0.698 0.000 0.004
N 1b 0.922 0.500 0.321
N 1b 0.368 0.500 0.203
N 1a 0.934 0.000 0.451
N 1a 0.465 0.000 0.125
N 1b 0.817 0.500 0.516
N 1b 0.769 0.500 0.900
N 1a 0.819 0.000 0.641
N 1a 0.309 0.000 0.306
N 1b 0.102 0.500 0.151
Mn has 4 or 5 N at 1.97–2.27 Å; Sn has 1 N at 2.19–3.32 Å.

The lowest states of the two searches for MnSn3N2, in the potential:
group  atoms  Å³/atom  meV/atom
P1        48    18.65       0.0
P1        48    18.63       1.4
P1        48    18.62       9.6
P1        48    18.67      10.0
P1        48    18.68      11.3
P1        48    18.68      12.3
R3m       12    18.48      28.0
P1        12    18.49      28.4
P1        24    18.48      28.5
P1        12    18.49      29.0
P1        12    18.49      29.9
P1        24    18.49      32.8

The lowest of them:
P1; a 5.944, b 6.674, c 22.823, α 82.9, β 85.0, γ 90.0
Mn 0.354 0.345 0.744
Mn 0.639 0.292 0.865
Mn 0.076 0.444 0.494
Mn 0.714 0.398 0.619
Mn 0.354 0.845 0.744
Mn 0.640 0.795 0.865
Mn 0.075 0.947 0.494
Mn 0.714 0.898 0.620
Sn 0.494 0.408 0.227
Sn 0.212 0.647 0.619
Sn 0.035 0.738 0.110
Sn 0.448 0.532 0.364
Sn 0.571 0.029 0.985
Sn 0.856 0.595 0.743
Sn 0.990 0.444 0.240
Sn 0.533 0.712 0.115
Sn 0.949 0.717 0.370
Sn 0.140 0.542 0.872
Sn 0.065 0.041 0.998
Sn 0.580 0.702 0.496
Sn 0.494 0.956 0.228
Sn 0.214 0.147 0.618
Sn 0.026 0.231 0.131
Sn 0.447 0.027 0.365
Sn 0.570 0.565 0.991
Sn 0.858 0.095 0.743
Sn 0.992 0.895 0.235
Sn 0.536 0.217 0.101
Sn 0.948 0.203 0.368
Sn 0.140 0.041 0.872
Sn 0.066 0.482 0.998
Sn 0.583 0.203 0.494
N 0.698 0.358 0.713
N 0.423 0.466 0.463
N 0.548 0.662 0.587
N 0.317 0.307 0.837
N 0.191 0.609 0.710
N 0.913 0.708 0.465
N 0.058 0.410 0.588
N 0.828 0.556 0.835
N 0.698 0.858 0.713
N 0.422 0.966 0.463
N 0.550 0.163 0.586
N 0.317 0.807 0.837
N 0.193 0.109 0.710
N 0.914 0.209 0.463
N 0.058 0.910 0.588
N 0.831 0.057 0.834
Mn has 3 or 4 N at 2.07–2.12 Å; Sn has 0 to 4 N at 2.03–2.23 Å. Some Sn lies among metal atoms, with no anion. Such a cell may have separated into a metal and a compound, so its energy needn't be one phase's.

The lowest states of the two searches for MnSn2N4, in the potential:
group  atoms  Å³/atom  meV/atom
P4322     28    11.81       0.0
P4322     28    11.81       0.0
Pma2      28    11.82       2.3
Pma2      28    11.82       2.3
P-4m2     28    11.83       5.1
P-4m2     28    11.83       5.1
R3m       28    11.84       8.8
Cm        28    11.83       8.9
P2/c      28    11.85      11.0
P2/c      28    11.85      11.0
P1        28    11.85      12.1
P1        28    11.85      12.1

The lowest of them:
P4322; a 6.178, b 6.178, c 8.664, α 90.0, β 90.0, γ 90.0
Mn 4b 0.263 0.500 0.250
Sn 4a 0.000 0.260 0.000
Sn 4c 0.251 0.251 0.625
N 8d 0.516 0.735 0.731
N 8d 0.736 0.969 0.502
Mn has 6 N at 2.00–2.05 Å; Sn has 4 or 6 N at 2.06–2.16 Å.

The lowest states of the two searches for MnHN, in the potential:
group    atoms  Å³/atom  meV/atom
Pnma        12    10.12       0.0
Pnma        12    10.12       0.0
Pc          12     9.74       6.7
Pc          12     9.74       6.7
P1          24     9.73       7.8
P42/mbc     24     9.80       7.9
P42/mbc     24     9.80       7.9
Pnma        24    10.90       8.1
Ama2        12     9.73       8.7
C2           6     9.73       8.8
Cc          12     9.73       8.9
Pmc21       12     9.82       9.8

The lowest of them:
Pnma; a 7.138, b 3.680, c 4.621, α 90.0, β 90.0, γ 90.0
Mn 4c 0.848 0.750 0.974
H 4c 0.978 0.250 0.584
N 4c 0.888 0.250 0.758
Mn has 4 N at 2.11–2.26 Å; H–N contacts of 1.03 Å.

The lowest states of the two searches for MnH4N2, in the potential:
group  atoms  Å³/atom  meV/atom
Aea2      14     9.19       0.0
Aea2      14     9.19       0.0
P1        42     9.20       0.1
Pc        28     9.19       0.2
Pc        14     9.22       0.3
P1        14     9.22       0.4
P1        42     9.22       0.4
P21/c     28     9.49       5.1
P21/c     28     9.47       5.1
P21/c     28     9.21       5.1
I-42d     28     9.28       5.2
P1        28     9.46       5.4

The lowest of them:
Aea2; a 9.983, b 5.076, c 5.079, α 90.0, β 90.0, γ 90.0
Mn 4a 0.500 0.000 0.280
H 8b 0.803 0.684 0.592
H 8b 0.345 0.100 0.878
N 8b 0.615 0.270 0.509
Mn has 4 N at 2.13–2.14 Å; H–N contacts of 1.02 Å.

The lowest states of the two searches for SnHN, in the potential:
group  atoms  Å³/atom  meV/atom
Pca21     12    14.19       0.0
Pca21     12    14.19       0.0
Pbca      24    14.20       1.2
Pbca      24    14.20       1.2
P-1       24    14.33       5.1
Pba2      24    14.43       7.8
Pbcn      24    14.45       8.7
P21       24    14.46       9.4
P1        18    14.42      11.2
P1        24    14.36      13.1
P1        24    14.37      13.1
P1        24    14.41      13.2

The lowest of them:
Pca21; a 5.536, b 5.682, c 5.413, α 90.0, β 90.0, γ 90.0
Sn 4a 0.034 0.722 0.548
H 4a 0.497 0.251 0.017
N 4a 0.398 0.622 0.434
Sn has 3 N at 2.19–2.20 Å; H–N contacts of 1.03 Å.

The lowest states of the two searches for Sn2HN3, in the potential:
group  atoms  Å³/atom  meV/atom
P1        24    22.70       0.0
P1        24    22.85       0.6
P1        24    23.23       2.2
P1        48    22.16       5.0
P1        24    22.44       7.1
P1        48    22.43       8.1
P3m1       6    12.78      45.3
P1        24    24.01      45.6
P1        24    24.02      45.8
P1        24    24.04      45.9
P1        24    24.07      45.9
P1        24    24.25      46.1

The lowest of them:
P1; a 4.582, b 7.152, c 17.590, α 85.3, β 88.6, γ 71.5
Sn 0.571 0.772 0.239
Sn 0.159 0.567 0.483
Sn 0.177 0.562 0.195
Sn 0.643 0.615 0.392
Sn 0.375 0.175 0.277
Sn 0.874 0.118 0.527
Sn 0.854 0.201 0.368
Sn 0.297 0.259 0.602
H 0.887 0.771 0.599
H 0.371 0.465 0.059
H 0.088 0.672 0.050
H 0.235 0.778 0.594
N 0.152 0.437 0.883
N 0.595 0.577 0.761
N 0.055 0.060 0.067
N 0.649 0.827 0.956
N 0.918 0.067 0.807
N 0.828 0.173 0.069
N 0.464 0.786 0.930
N 0.924 0.966 0.763
N 0.041 0.802 0.562
N 0.158 0.536 0.079
N 0.312 0.307 0.914
N 0.601 0.652 0.704
Sn has 0 or 1 N at 2.06–2.20 Å; H–N contacts of 1.02 Å; N–N contacts of 1.10 Å.

The lowest states of the two searches for SnN, in the potential:
group  atoms  Å³/atom  meV/atom
P21       32    25.80       0.0
P1        32    25.68       5.3
P1        32    26.44       5.5
P1        32    26.44       5.5
P1        48    25.49       5.6
P1        32    26.40       5.6
P1        32    26.46       5.7
P1        32    26.53       6.0
P1        64    25.84       6.7
P1        32    25.14       9.2
P1        48    25.72      10.4
P1        48    25.90      10.8

The lowest of them:
P1; a 5.623, b 5.629, c 26.097, α 90.0, β 91.3, γ 90.0
Sn 0.729 0.154 0.314
Sn 0.764 0.654 0.646
Sn 0.737 0.654 0.386
Sn 0.756 0.154 0.572
Sn 0.234 0.154 0.360
Sn 0.269 0.654 0.691
Sn 0.242 0.654 0.433
Sn 0.261 0.154 0.619
Sn 0.724 0.653 0.269
Sn 0.769 0.154 0.691
Sn 0.742 0.154 0.433
Sn 0.751 0.654 0.525
Sn 0.229 0.653 0.314
Sn 0.274 0.154 0.737
Sn 0.247 0.154 0.480
Sn 0.256 0.654 0.572
N 0.806 0.074 0.095
N 0.833 0.085 0.899
N 0.655 0.160 0.905
N 0.791 0.522 0.006
N 0.211 0.039 0.193
N 0.312 0.665 0.884
N 0.190 0.574 0.910
N 0.219 0.231 0.201
N 0.701 0.684 0.993
N 0.778 0.732 0.805
N 0.786 0.540 0.812
N 0.685 0.166 0.121
N 0.340 0.661 0.099
N 0.208 0.022 0.999
N 0.298 0.184 0.012
N 0.164 0.584 0.106
N–N contacts of 1.10 Å.

The lowest states of the two searches for Mn2SnHN3, in the potential:
group  atoms  Å³/atom  meV/atom
Cc        14    12.53       0.0
Pc        28    12.71       7.7
P1        42    12.73       8.1
P1        28    12.76       8.2
P1        42    12.65      11.4
P1        28    12.54      11.8
P1        28    12.75      12.9
P1        14    12.71      13.1
P1        28    12.64      13.7
P1        28    12.62      13.7
Cc        14    12.85      14.1
P1        28    12.60      14.5

The lowest of them:
Cc; a 10.557, b 5.999, c 6.410, α 90.0, β 120.2, γ 90.0
Mn 4a 0.974 0.054 0.524
Mn 4a 0.761 0.564 0.326
Sn 4a 0.591 0.931 0.868
H 4a 0.806 0.831 0.633
N 4a 0.782 0.895 0.468
N 4a 0.970 0.586 0.993
N 4a 0.621 0.593 0.935
Mn has 4 N at 2.10–2.30 Å; Sn has 4 N at 2.05–2.08 Å; H–N contacts of 1.03 Å.

The lowest states of the two searches for MnN, in the potential:
group    atoms  Å³/atom  meV/atom
Fm-3m        2     9.14       0.0
Fm-3m        2     9.14       0.0
R-3m        24     9.09      15.3
P63/mmc     24     9.09      15.3
R3m         24     9.15      22.7
P3m1        24     9.14      22.7
R-3m        12     9.02      28.0
R3m         24     9.03      28.3
R-3m        12     9.03      29.0
P63/mmc     24     9.20      30.0
P63/mmc     24     9.20      30.0
R3m         24     9.25      31.2

The lowest of them:
Fm-3m; a 4.182, b 4.182, c 4.182, α 90.0, β 90.0, γ 90.0
Mn 4a 0.000 0.000 0.000
N 4b 0.500 0.000 0.000
Mn has 6 N at 2.09 Å.
